# Ordering by a cluster expansion and Monte Carlo: Au5I4Cl

DFT here is VASP in r²SCAN+rVV10.

## The cells

The lattice of Au5I4Cl (F2), in its primitive cell (Å, degrees and fractional coordinates), with the shared sites' fillings Cl 0.2, I 0.8
Cmme; a 4.218, b 4.218, c 6.862, α 90.0, β 90.0, γ 92.3
Au 0.500 0.000 0.500
Au 0.000 0.500 0.500
Cl/I 0.250 0.750 0.195
Cl/I 0.750 0.250 0.805

The last line of VASP's OSZICAR on the fine mesh, in eV for the primitive cell
F2-1, 20 atoms: 1 F= -.70227598E+03 E0= -.70227598E+03  d E =-.411985E-89
O2, 20 atoms: 1 F= -.70225864E+03 E0= -.70225864E+03  d E =-.340042E-95
O3, 40 atoms: 1 F= -.14045166E+04 E0= -.14045166E+04  d E =-.179603E-41
O4, 20 atoms: 1 F= -.70225253E+03 E0= -.70225253E+03  d E =-.421113E-19
O5, 20 atoms: 1 F= -.70225217E+03 E0= -.70225217E+03  d E =-.363838E-11
O6, 20 atoms: 1 F= -.70224983E+03 E0= -.70224983E+03  d E =-.229181E-91
O7, 20 atoms: 1 F= -.70224947E+03 E0= -.70224947E+03  d E =-.910343E-14
O8, 20 atoms: 1 F= -.70224878E+03 E0= -.70224878E+03  d E =-.941591E-30
O9, 20 atoms: 1 F= -.70224508E+03 E0= -.70224508E+03  d E =-.826541E-13
O10, 20 atoms: 1 F= -.70224474E+03 E0= -.70224474E+03  d E =-.122485E-23
O11, 20 atoms: 1 F= -.70224466E+03 E0= -.70224466E+03  d E =-.131774E-18
O12, 20 atoms: 1 F= -.70224404E+03 E0= -.70224404E+03  d E =-.112147E-13
O13, 20 atoms: 1 F= -.70224319E+03 E0= -.70224319E+03  d E =-.260065E-12
O14, 20 atoms: 1 F= -.70224129E+03 E0= -.70224129E+03  d E =-.523247E-40
O15, 20 atoms: 1 F= -.70223820E+03 E0= -.70223820E+03  d E =-.612107E-30
O16, 20 atoms: 1 F= -.70223784E+03 E0= -.70223784E+03  d E =-.314859E-17
O17, 20 atoms: 1 F= -.70223619E+03 E0= -.70223619E+03  d E =-.962879E-28
O18, 20 atoms: 1 F= -.70222867E+03 E0= -.70222867E+03  d E =-.226511E-11
O19, 20 atoms: 1 F= -.70222616E+03 E0= -.70222616E+03  d E =-.778652E-15
O20, 20 atoms: 1 F= -.70222575E+03 E0= -.70222575E+03  d E =-.900551E-22
O21, 20 atoms: 1 F= -.70222533E+03 E0= -.70222533E+03  d E =-.147263E-19
O22, 20 atoms: 1 F= -.70222393E+03 E0= -.70222393E+03  d E =-.594547E-11
O23, 20 atoms: 1 F= -.70222199E+03 E0= -.70222199E+03  d E =-.707740E-16
O24, 20 atoms: 1 F= -.70222008E+03 E0= -.70222008E+03  d E =-.469209E-13
F2-19, 40 atoms: 1 F= -.14044400E+04 E0= -.14044400E+04  d E =-.618243E-32
O26, 20 atoms: 1 F= -.70221559E+03 E0= -.70221559E+03  d E =-.112502E-30
O27, 20 atoms: 1 F= -.70221412E+03 E0= -.70221412E+03  d E =-.228058E-25
O28, 20 atoms: 1 F= -.70221108E+03 E0= -.70221108E+03  d E =-.168182E-17
O29, 20 atoms: 1 F= -.70220663E+03 E0= -.70220663E+03  d E =-.104387E-21
F2-64, 40 atoms: 1 F= -.14044125E+04 E0= -.14044125E+04  d E =-.361622E-31
O31, 20 atoms: 1 F= -.70220419E+03 E0= -.70220419E+03  d E =-.248019E-81
O32, 20 atoms: 1 F= -.70219873E+03 E0= -.70219873E+03  d E =-.135522E-68
O33, 20 atoms: 1 F= -.70219499E+03 E0= -.70219499E+03  d E =-.103817E-12
F2-186, 40 atoms: 1 F= -.14043720E+04 E0= -.14043720E+04  d E =-.100733E-43
O35, 20 atoms: 1 F= -.70217037E+03 E0= -.70217037E+03  d E =-.127397E-38
O36, 20 atoms: 1 F= -.70216417E+03 E0= -.70216417E+03  d E =-.727755E-21

Orderings in DFT, in meV per atom from the lowest. Those without an earlier name are named O with their rank
| Ordering | Atoms | Space group | Volume (Å³/atom) | Gap in r²SCAN+rVV10 (eV) | DFT | Predicted with it left out |
| --- | --- | --- | --- | --- | --- | --- |
| F2-1 | 20 | C2/m | 31.12 | 1.460 | 0.00 | 0.65 |
| O2 | 20 | C2/m | 31.19 | 1.441 | 0.87 | 0.33 |
| O3 | 40 | P-1 | 31.14 | 1.605 | 0.88 | 1.35 |
| O4 | 20 | P-1 | 31.20 | 1.442 | 1.17 | 1.46 |
| O5 | 20 | C2/m | 31.25 | 1.487 | 1.19 | 1.37 |
| O6 | 20 | C2/m | 31.24 | 1.491 | 1.31 | 1.59 |
| O7 | 20 | P-1 | 31.31 | 1.439 | 1.33 | 1.29 |
| O8 | 20 | P-1 | 31.25 | 1.469 | 1.36 | 2.19 |
| O9 | 20 | P-1 | 31.20 | 1.504 | 1.55 | 1.84 |
| O10 | 20 | P-1 | 31.29 | 1.530 | 1.56 | 2.03 |
| O11 | 20 | C2/m | 31.36 | 1.524 | 1.57 | 1.60 |
| O12 | 20 | C2/m | 31.31 | 1.483 | 1.60 | 1.93 |
| O13 | 20 | P2/c | 31.37 | 1.532 | 1.64 | 1.20 |
| O14 | 20 | P-1 | 31.30 | 1.506 | 1.73 | 1.77 |
| O15 | 20 | C2/m | 31.23 | 1.501 | 1.89 | 1.54 |
| O16 | 20 | P-1 | 31.52 | 1.540 | 1.91 | 2.49 |
| O17 | 20 | C2/m | 31.35 | 1.523 | 1.99 | 2.18 |
| O18 | 20 | Cmme | 31.35 | 1.492 | 2.37 | 2.43 |
| O19 | 20 | C2/m | 31.27 | 1.504 | 2.49 | 2.05 |
| O20 | 20 | C2/m | 31.42 | 1.520 | 2.51 | 2.75 |
| O21 | 20 | P-1 | 31.54 | 1.501 | 2.53 | 3.53 |
| O22 | 20 | Cmm2 | 31.31 | 1.447 | 2.60 | 1.98 |
| O23 | 20 | P-1 | 31.56 | 1.551 | 2.70 | 3.02 |
| O24 | 20 | Cm | 31.21 | 1.410 | 2.79 | 2.04 |
| F2-19 | 40 | P1 | 30.87 | 1.545 | 2.80 | 1.68 |
| O26 | 20 | C2/m | 31.48 | 1.531 | 3.02 | 3.22 |
| O27 | 20 | C2/m | 31.45 | 1.544 | 3.09 | 3.44 |
| O28 | 20 | C2/m | 31.52 | 1.514 | 3.24 | 3.34 |
| O29 | 20 | Cmme | 30.84 | 1.494 | 3.47 | 3.30 |
| F2-64 | 40 | P1 | 31.01 | 1.598 | 3.49 | 2.94 |
| O31 | 20 | Cm | 31.11 | 1.415 | 3.59 | 2.90 |
| O32 | 20 | Cmme | 31.01 | 1.486 | 3.86 | 4.09 |
| O33 | 20 | Cmm2 | 30.93 | 0.893 | 4.05 | 4.96 |
| F2-186 | 40 | P1 | 31.02 | 1.572 | 4.50 | 3.36 |
| O35 | 20 | P2 | 31.09 | 1.402 | 5.28 | 5.14 |
| O36 | 20 | P1 | 31.36 | 1.404 | 5.59 | 5.33 |

## The lowest new orderings as DFT relaxed them

O2: a 5.827, b 8.227, c 14.026, α 96.8, β 90.0, γ 110.7
Au 0.502 0.502 0.997
Au 0.396 0.298 0.799
I 0.522 0.045 0.848
I 0.869 0.737 0.923
Au 0.099 0.701 0.200
Au 1.000 0.501 0.996
I 0.129 0.258 0.062
I 0.471 0.942 0.133
Au 0.298 0.103 0.601
Au 0.201 0.899 0.404
I 0.332 0.664 0.478
I 0.678 0.357 0.552
Au 0.699 0.900 0.404
Au 0.599 0.701 0.201
I 0.729 0.459 0.268
I 0.072 0.144 0.339
Au 0.902 0.298 0.799
Au 0.805 0.104 0.601
Cl 0.941 0.882 0.651
Cl 0.260 0.520 0.749
Energy 0.87 meV per atom.

O3: a 10.973, b 10.994, c 11.641, α 97.9, β 98.9, γ 113.1
Au 0.200 0.405 0.703
Au 0.951 0.154 0.700
I 0.786 0.275 0.677
Cl 0.283 0.426 0.911
Au 0.500 0.501 0.503
Au 0.254 0.248 0.497
I 0.111 0.388 0.478
I 0.581 0.501 0.725
Au 0.901 0.302 0.900
Au 0.653 0.050 0.901
Cl 0.519 0.177 0.890
I 0.016 0.329 0.124
Au 0.602 0.199 0.098
Au 0.354 0.949 0.100
I 0.222 0.103 0.076
I 0.692 0.216 0.322
Au 0.002 0.004 0.500
Au 0.752 0.749 0.500
I 0.597 0.878 0.472
I 0.119 0.038 0.725
Au 0.703 0.899 0.698
Au 0.449 0.655 0.701
I 0.312 0.805 0.678
I 0.803 0.917 0.923
Au 0.099 0.705 0.103
Au 0.852 0.450 0.101
I 0.683 0.566 0.076
I 0.205 0.726 0.328
Au 0.401 0.801 0.900
Au 0.149 0.553 0.899
I 0.999 0.686 0.878
I 0.490 0.798 0.122
Au 0.801 0.600 0.301
Au 0.549 0.356 0.304
Cl 0.418 0.486 0.295
I 0.905 0.618 0.526
Au 0.303 0.103 0.298
Au 0.050 0.855 0.301
I 0.897 0.985 0.274
Cl 0.385 0.118 0.505
Energy 0.88 meV per atom.

O4: a 8.220, b 9.319, c 9.256, α 77.7, β 77.5, γ 65.5
Au 0.403 0.102 0.698
Au 0.099 0.399 0.797
Cl 0.884 0.342 0.706
Cl 0.518 0.257 0.494
Au 0.999 0.498 0.502
Au 0.701 0.800 0.600
I 0.479 0.707 0.513
I 0.140 0.663 0.291
Au 0.598 0.895 0.304
Au 0.303 0.200 0.403
I 0.061 0.135 0.321
I 0.731 0.076 0.099
Au 0.201 0.300 0.100
Au 0.900 0.600 0.196
I 0.670 0.523 0.100
I 0.341 0.464 0.878
Au 0.803 0.704 0.895
Au 0.501 1.000 0.004
I 0.261 0.937 0.909
I 0.922 0.893 0.687
Energy 1.17 meV per atom.

O5: a 5.796, b 9.353, c 11.899, α 92.5, β 104.1, γ 90.0
Au 0.700 0.599 0.900
Au 0.600 0.798 0.698
I 0.407 0.991 0.813
I 0.390 0.410 0.780
Au 0.895 0.197 0.299
Au 0.801 0.401 0.102
I 0.612 0.590 0.224
Cl 0.593 0.037 0.187
Au 0.302 0.401 0.102
Au 0.200 0.599 0.900
I 0.010 0.788 0.020
I 0.994 0.208 0.987
Au 0.099 0.798 0.698
Au 0.997 0.002 0.501
Cl 0.806 0.162 0.613
I 0.788 0.609 0.576
Au 0.504 0.002 0.501
Au 0.403 0.197 0.299
I 0.214 0.369 0.428
I 0.186 0.830 0.372
Energy 1.19 meV per atom.

O6: a 5.792, b 9.367, c 11.885, α 92.6, β 104.1, γ 90.0
Au 0.700 0.599 0.900
Au 0.600 0.801 0.699
I 0.413 0.984 0.825
I 0.385 0.420 0.769
Au 0.905 0.202 0.303
Au 0.800 0.398 0.101
I 0.617 0.575 0.233
I 0.595 0.012 0.191
Au 0.301 0.398 0.101
Au 0.200 0.599 0.900
I 0.015 0.779 0.031
I 0.987 0.215 0.975
Au 0.099 0.801 0.699
Au 0.002 0.997 0.497
I 0.805 0.187 0.610
I 0.784 0.624 0.567
Au 0.495 0.997 0.497
Au 0.398 0.202 0.303
Cl 0.204 0.368 0.409
Cl 0.196 0.831 0.391
Energy 1.31 meV per atom.

O7: a 8.244, b 9.319, c 9.250, α 78.0, β 77.9, γ 65.5
Au 0.299 0.202 0.400
Au 0.006 0.504 0.503
I 0.230 0.586 0.601
Cl 0.190 0.044 0.602
Au 0.100 0.399 0.800
Au 0.798 0.697 0.902
Cl 0.010 0.755 0.998
I 0.970 0.213 0.998
Au 0.700 0.803 0.597
Au 0.402 0.101 0.698
I 0.644 0.160 0.788
I 0.557 0.639 0.811
Au 0.501 0.996 0.003
Au 0.194 0.295 0.097
I 0.419 0.380 0.188
I 0.359 0.830 0.219
Au 0.901 0.597 0.200
Au 0.600 0.899 0.300
I 0.842 0.969 0.381
I 0.781 0.419 0.412
Energy 1.33 meV per atom.

O8: a 5.797, b 7.139, c 15.370, α 90.2, β 100.7, γ 90.0
Au 0.303 0.505 0.100
Au 0.200 0.500 0.900
I 0.445 0.192 0.890
Cl 0.550 0.775 0.101
Au 0.501 0.501 0.501
Au 0.400 0.500 0.300
I 0.651 0.191 0.303
I 0.749 0.810 0.498
Au 0.899 0.500 0.300
Au 0.796 0.505 0.100
I 0.049 0.203 0.098
I 0.145 0.807 0.290
Au 0.700 0.500 0.900
Au 0.604 0.496 0.701
Cl 0.850 0.226 0.700
I 0.955 0.808 0.911
Au 0.097 0.496 0.701
Au 0.000 0.501 0.501
I 0.255 0.194 0.510
I 0.351 0.797 0.703
Energy 1.36 meV per atom.

O9: a 7.068, b 9.221, c 9.579, α 91.6, β 90.4, γ 89.8
Au 0.490 0.697 0.399
Au 0.509 0.599 0.698
Cl 0.782 0.449 0.653
Cl 0.217 0.551 0.346
Au 0.509 0.303 0.600
Au 0.495 0.202 0.899
I 0.808 0.058 0.846
I 0.198 0.163 0.547
Au 0.501 0.902 0.800
Au 0.504 0.798 0.100
I 0.813 0.648 0.042
I 0.199 0.745 0.739
Au 0.499 0.500 1.000
Au 0.490 0.402 0.301
I 0.800 0.255 0.260
I 0.186 0.352 0.958
Au 0.498 0.099 0.199
Au 0.500 0.000 0.500
I 0.802 0.837 0.453
I 0.191 0.942 0.153
Energy 1.55 meV per atom.

O10: a 8.243, b 9.357, c 9.210, α 77.6, β 77.9, γ 65.6
Au 0.503 0.002 0.999
Au 0.797 0.698 0.905
I 0.928 0.875 0.700
I 0.276 0.923 0.912
Au 0.106 0.404 0.802
Au 0.399 0.103 0.696
I 0.534 0.271 0.475
I 0.864 0.330 0.725
Au 0.292 0.196 0.398
Au 0.602 0.902 0.296
Cl 0.714 0.062 0.095
I 0.047 0.136 0.308
Au 0.699 0.800 0.600
Au 1.000 0.498 0.505
I 0.123 0.677 0.289
I 0.471 0.725 0.501
Au 0.896 0.598 0.201
Au 0.199 0.300 0.100
I 0.352 0.464 0.892
Cl 0.684 0.539 0.106
Energy 1.56 meV per atom.

O11: a 5.792, b 8.280, c 14.073, α 96.9, β 90.0, γ 110.5
Au 0.698 0.901 0.399
Au 0.800 0.100 0.600
I 0.433 0.866 0.673
Cl 0.558 0.117 0.345
Au 0.300 0.100 0.600
Au 0.396 0.299 0.800
Cl 0.042 0.083 0.854
I 0.167 0.334 0.526
Au 0.500 0.500 0.999
Au 0.600 0.700 0.200
I 0.225 0.449 0.257
I 0.376 0.751 0.942
Au 0.100 0.700 0.200
Au 0.203 0.901 0.399
I 0.830 0.661 0.461
I 0.978 0.955 0.147
Au 0.902 0.299 0.800
Au 0.001 0.500 0.999
I 0.623 0.245 0.052
I 0.770 0.539 0.738
Energy 1.57 meV per atom.

O12: a 5.789, b 8.257, c 14.110, α 97.1, β 90.0, γ 110.5
Au 0.503 0.500 0.999
Au 0.400 0.301 0.800
I 0.521 0.043 0.850
Cl 0.859 0.719 0.948
Au 0.100 0.699 0.200
Au 0.997 0.500 0.999
I 0.127 0.254 0.056
I 0.467 0.935 0.127
Au 0.298 0.101 0.601
Au 0.202 0.902 0.401
I 0.334 0.667 0.474
I 0.673 0.347 0.544
Au 0.701 0.902 0.401
Au 0.599 0.699 0.199
I 0.729 0.458 0.267
I 0.072 0.143 0.334
Au 0.900 0.301 0.800
Au 0.804 0.102 0.601
Cl 0.941 0.882 0.653
I 0.279 0.559 0.751
Energy 1.60 meV per atom.

O13: a 7.095, b 9.243, c 9.571, α 91.4, β 90.0, γ 90.0
Au 0.492 0.697 0.398
Au 0.492 0.603 0.701
I 0.799 0.449 0.657
I 0.185 0.542 0.353
Au 0.497 0.299 0.599
Au 0.507 0.197 0.898
I 0.814 0.042 0.853
Cl 0.228 0.150 0.549
Au 0.500 0.900 0.800
Au 0.502 0.800 0.099
Cl 0.771 0.650 0.050
I 0.185 0.758 0.747
Au 0.502 0.501 1.000
Au 0.500 0.400 0.300
I 0.814 0.258 0.246
I 0.200 0.351 0.942
Au 0.507 0.103 0.201
Au 0.497 0.001 0.500
I 0.799 0.851 0.442
I 0.200 0.949 0.157
Energy 1.64 meV per atom.

O14: a 8.232, b 9.222, c 9.555, α 78.5, β 75.5, γ 63.6
Au 0.594 0.901 0.303
Au 0.503 0.002 0.001
Cl 0.517 0.258 0.992
Cl 0.282 0.941 0.409
Au 0.400 0.100 0.700
Au 0.297 0.197 0.400
I 0.332 0.467 0.381
I 0.061 0.129 0.805
Au 0.994 0.500 0.502
Au 0.900 0.600 0.201
I 0.925 0.878 0.188
I 0.653 0.535 0.612
Au 0.205 0.298 0.098
Au 0.102 0.398 0.800
I 0.146 0.665 0.789
I 0.875 0.322 0.213
Au 0.805 0.699 0.899
Au 0.698 0.802 0.601
I 0.739 0.070 0.596
I 0.468 0.732 0.020
Energy 1.73 meV per atom.

O15: a 6.070, b 9.214, c 11.576, α 90.8, β 105.2, γ 90.0
Au 0.800 0.394 0.099
Au 0.304 0.403 0.106
Cl 0.408 0.465 0.315
Cl 0.793 0.134 0.085
Au 0.401 0.205 0.301
Au 0.898 0.197 0.294
I 0.008 0.282 0.516
I 0.388 0.925 0.273
Au 0.999 0.997 0.497
Au 0.501 0.002 0.502
I 0.615 0.084 0.728
I 0.988 0.712 0.474
Au 0.601 0.800 0.700
Au 0.101 0.800 0.700
I 0.213 0.887 0.926
I 0.587 0.516 0.671
Au 0.202 0.603 0.902
Au 0.699 0.598 0.898
I 0.813 0.674 0.126
I 0.193 0.317 0.884
Energy 1.89 meV per atom.

O16: a 8.237, b 9.274, c 9.583, α 78.9, β 75.8, γ 63.2
Au 1.000 0.500 0.500
Au 0.098 0.398 0.801
Cl 0.411 0.353 0.698
I 0.939 0.243 0.509
Au 0.400 0.099 0.699
Au 0.500 1.000 1.000
I 0.831 0.981 0.881
I 0.375 0.830 0.699
Au 0.801 0.705 0.899
Au 0.901 0.602 0.199
I 0.236 0.566 0.079
I 0.764 0.434 0.920
Au 0.198 0.295 0.100
Au 0.285 0.199 0.404
I 0.624 0.170 0.301
I 0.168 0.019 0.118
Au 0.599 0.900 0.300
Au 0.714 0.801 0.595
I 0.060 0.757 0.490
Cl 0.588 0.647 0.302
Energy 1.91 meV per atom.

O17: a 6.067, b 7.072, c 14.927, α 90.2, β 101.7, γ 90.0
Au 0.099 0.499 0.198
Au 0.600 0.486 0.200
I 0.552 0.798 0.103
I 0.047 0.201 0.093
Au 0.499 0.500 0.998
Au 0.998 0.513 0.997
I 0.950 0.826 0.900
Cl 0.449 0.232 0.898
Au 0.900 0.515 0.800
Au 0.400 0.503 0.800
I 0.350 0.807 0.700
I 0.852 0.200 0.704
Au 0.299 0.500 0.598
Au 0.799 0.500 0.598
I 0.746 0.799 0.492
I 0.248 0.192 0.496
Au 0.698 0.484 0.397
Au 0.198 0.496 0.397
Cl 0.149 0.767 0.299
I 0.648 0.173 0.297
Energy 1.99 meV per atom.

## Every temperature

Canonical Monte Carlo (mchammer), cooling 16 boxes of 10×12×6 cells with 1440 shared sites, for about 128 kept sweeps at each temperature. Energies are from the lowest ordering in DFT, and ± is the standard error over the boxes. Vibrations are left out. The random limit has 3.40 meV per atom (its height over that ordering's fitted energy varies by ± 0.39 over refits), and an entropy of 0.2502 k per atom, from which the rest is integrated. Its error grows on cooling, and can take it below zero
| T (K) | Energy (meV/atom) | Heat capacity (k per shared site) | Entropy (k/atom) | Free energy (meV/atom) |
| --- | --- | --- | --- | --- |
| 40000 | 3.38 ± 0.00 | 0.000 ± 0.000 | 0.2502 | −859.04 |
| 16000 | 3.37 ± 0.00 | 0.000 ± 0.000 | 0.2502 | −341.59 |
| 9000 | 3.36 ± 0.00 | 0.000 ± 0.000 | 0.2502 | −190.67 |
| 6000 | 3.35 ± 0.00 | 0.000 ± 0.000 | 0.2502 | −126.00 |
| 4000 | 3.32 ± 0.00 | 0.000 ± 0.000 | 0.2501 | −82.89 |
| 3000 | 3.30 ± 0.00 | 0.001 ± 0.000 | 0.2500 | −61.34 |
| 2400 | 3.29 ± 0.00 | 0.001 ± 0.000 | 0.2500 | −48.41 |
| 2000 | 3.26 ± 0.00 | 0.001 ± 0.000 | 0.2498 | −39.80 |
| 1700 | 3.24 ± 0.00 | 0.002 ± 0.000 | 0.2497 | −33.34 |
| 1450 | 3.22 ± 0.00 | 0.003 ± 0.000 | 0.2495 | −27.96 |
| 1200 | 3.17 ± 0.00 | 0.004 ± 0.000 | 0.2491 | −22.59 |
| 1050 | 3.15 ± 0.00 | 0.006 ± 0.000 | 0.2489 | −19.37 |
| 900 | 3.11 ± 0.00 | 0.008 ± 0.000 | 0.2484 | −16.16 |
| 780 | 3.06 ± 0.00 | 0.010 ± 0.000 | 0.2478 | −13.59 |
| 680 | 3.01 ± 0.00 | 0.013 ± 0.000 | 0.2470 | −11.46 |
| 600 | 2.96 ± 0.00 | 0.016 ± 0.001 | 0.2460 | −9.76 |
| 520 | 2.89 ± 0.00 | 0.024 ± 0.001 | 0.2445 | −8.07 |
| 450 | 2.81 ± 0.00 | 0.032 ± 0.001 | 0.2427 | −6.60 |
| 390 | 2.71 ± 0.00 | 0.043 ± 0.001 | 0.2400 | −5.35 |
| 340 | 2.60 ± 0.00 | 0.053 ± 0.002 | 0.2364 | −4.32 |
| 300 | 2.49 ± 0.00 | 0.077 ± 0.002 | 0.2323 | −3.52 |
| 260 | 2.33 ± 0.00 | 0.116 ± 0.003 | 0.2256 | −2.73 |
| 225 | 2.10 ± 0.00 | 0.194 ± 0.010 | 0.2148 | −2.06 |
| 195 | 1.71 ± 0.01 | 0.378 ± 0.019 | 0.1929 | −1.53 |
| 170 | 1.23 ± 0.00 | 0.433 ± 0.013 | 0.1625 | −1.15 |
| 163 | 1.09 ± 0.01 | 0.463 ± 0.011 | 0.1527 | −1.05 |
| 157 | 0.97 ± 0.00 | 0.451 ± 0.019 | 0.1441 | −0.97 |
| 150 | 0.84 ± 0.00 | 0.436 ± 0.015 | 0.1335 | −0.89 |
| 145 | 0.74 ± 0.00 | 0.430 ± 0.012 | 0.1259 | −0.83 |
| 138 | 0.61 ± 0.00 | 0.399 ± 0.009 | 0.1157 | −0.76 |
| 131 | 0.50 ± 0.00 | 0.365 ± 0.010 | 0.1057 | −0.70 |
| 125 | 0.40 ± 0.00 | 0.342 ± 0.014 | 0.0972 | −0.64 |
| 119 | 0.32 ± 0.00 | 0.309 ± 0.011 | 0.0890 | −0.59 |
| 113 | 0.24 ± 0.00 | 0.282 ± 0.009 | 0.0816 | −0.55 |
| 105 | 0.16 ± 0.00 | 0.245 ± 0.004 | 0.0721 | −0.50 |
| 100 | 0.10 ± 0.00 | 0.213 ± 0.008 | 0.0664 | −0.47 |
| 90 | 0.02 ± 0.00 | 0.169 ± 0.008 | 0.0564 | −0.41 |
| 75 | −0.07 ± 0.00 | 0.091 ± 0.004 | 0.0438 | −0.35 |
| 62 | −0.12 ± 0.00 | 0.071 ± 0.005 | 0.0347 | −0.30 |
| 50 | −0.15 ± 0.00 | 0.048 ± 0.003 | 0.0276 | −0.27 |
| 40 | −0.17 ± 0.00 | 0.036 ± 0.004 | 0.0228 | −0.25 |

Order of Cl/I in those boxes. α is the Warren–Cowley parameter of a shell, with its number of neighbours: negative where unlike neighbours are commoner than by chance. The strongest wave's share of the occupations' variance, and the correlation beyond a quarter of the box along each axis (a root mean square), are near 0 without long-range order
| T (K) | α at 3.96 Å (2) | α at 4.05 Å (2) | α at 4.22 Å (4) | α at 5.10 Å (2) | α at 5.17 Å (2) | Strongest wave | Far along a | Far along b | Far along c |
| --- | --- | --- | --- | --- | --- | --- | --- | --- | --- |
| 40000 | −0.002 | 0.000 | −0.001 | 0.000 | 0.002 | 0.012 | 0.03 | 0.03 | 0.03 |
| 16000 | 0.000 | −0.001 | −0.002 | −0.004 | 0.001 | 0.012 | 0.03 | 0.03 | 0.03 |
| 9000 | −0.001 | −0.001 | −0.005 | −0.005 | 0.002 | 0.012 | 0.03 | 0.03 | 0.03 |
| 6000 | −0.004 | −0.003 | −0.006 | −0.004 | 0.004 | 0.012 | 0.03 | 0.03 | 0.03 |
| 4000 | 0.002 | −0.003 | −0.009 | −0.011 | 0.004 | 0.012 | 0.03 | 0.03 | 0.03 |
| 3000 | 0.002 | −0.007 | −0.010 | −0.011 | 0.003 | 0.012 | 0.03 | 0.03 | 0.03 |
| 2400 | 0.002 | −0.007 | −0.015 | −0.017 | 0.008 | 0.012 | 0.03 | 0.03 | 0.03 |
| 2000 | 0.002 | −0.008 | −0.017 | −0.021 | 0.007 | 0.012 | 0.03 | 0.03 | 0.03 |
| 1700 | 0.005 | −0.012 | −0.021 | −0.025 | 0.012 | 0.012 | 0.03 | 0.03 | 0.03 |
| 1450 | 0.005 | −0.009 | −0.023 | −0.028 | 0.013 | 0.012 | 0.03 | 0.03 | 0.03 |
| 1200 | 0.007 | −0.013 | −0.027 | −0.033 | 0.016 | 0.012 | 0.03 | 0.03 | 0.03 |
| 1050 | 0.010 | −0.017 | −0.034 | −0.039 | 0.019 | 0.012 | 0.03 | 0.03 | 0.03 |
| 900 | 0.008 | −0.016 | −0.037 | −0.045 | 0.024 | 0.012 | 0.03 | 0.03 | 0.03 |
| 780 | 0.012 | −0.020 | −0.043 | −0.051 | 0.028 | 0.013 | 0.03 | 0.03 | 0.03 |
| 680 | 0.015 | −0.024 | −0.049 | −0.060 | 0.034 | 0.013 | 0.03 | 0.03 | 0.03 |
| 600 | 0.017 | −0.027 | −0.055 | −0.071 | 0.040 | 0.013 | 0.03 | 0.03 | 0.03 |
| 520 | 0.021 | −0.032 | −0.066 | −0.080 | 0.049 | 0.014 | 0.03 | 0.03 | 0.03 |
| 450 | 0.028 | −0.033 | −0.073 | −0.092 | 0.057 | 0.014 | 0.03 | 0.03 | 0.03 |
| 390 | 0.038 | −0.041 | −0.087 | −0.107 | 0.069 | 0.015 | 0.03 | 0.03 | 0.03 |
| 340 | 0.047 | −0.048 | −0.099 | −0.125 | 0.082 | 0.015 | 0.03 | 0.03 | 0.03 |
| 300 | 0.062 | −0.054 | −0.109 | −0.142 | 0.096 | 0.017 | 0.03 | 0.03 | 0.03 |
| 260 | 0.085 | −0.066 | −0.125 | −0.162 | 0.113 | 0.021 | 0.04 | 0.03 | 0.03 |
| 225 | 0.127 | −0.082 | −0.143 | −0.187 | 0.134 | 0.032 | 0.05 | 0.05 | 0.04 |
| 195 | 0.233 | −0.116 | −0.164 | −0.215 | 0.149 | 0.088 | 0.10 | 0.10 | 0.08 |
| 170 | 0.372 | −0.155 | −0.186 | −0.235 | 0.158 | 0.169 | 0.17 | 0.21 | 0.15 |
| 163 | 0.416 | −0.166 | −0.192 | −0.239 | 0.162 | 0.188 | 0.19 | 0.24 | 0.16 |
| 157 | 0.451 | −0.172 | −0.195 | −0.242 | 0.165 | 0.205 | 0.21 | 0.27 | 0.17 |
| 150 | 0.494 | −0.182 | −0.200 | −0.244 | 0.171 | 0.222 | 0.23 | 0.31 | 0.18 |
| 145 | 0.524 | −0.188 | −0.203 | −0.245 | 0.176 | 0.230 | 0.24 | 0.34 | 0.18 |
| 138 | 0.562 | −0.194 | −0.206 | −0.247 | 0.181 | 0.243 | 0.26 | 0.38 | 0.19 |
| 131 | 0.600 | −0.202 | −0.210 | −0.248 | 0.186 | 0.257 | 0.27 | 0.41 | 0.19 |
| 125 | 0.628 | −0.207 | −0.212 | −0.249 | 0.191 | 0.265 | 0.29 | 0.44 | 0.20 |
| 119 | 0.655 | −0.212 | −0.215 | −0.249 | 0.195 | 0.277 | 0.30 | 0.46 | 0.20 |
| 113 | 0.680 | −0.216 | −0.217 | −0.249 | 0.198 | 0.286 | 0.31 | 0.48 | 0.21 |
| 105 | 0.711 | −0.221 | −0.220 | −0.250 | 0.201 | 0.295 | 0.32 | 0.51 | 0.22 |
| 100 | 0.727 | −0.223 | −0.221 | −0.250 | 0.202 | 0.296 | 0.33 | 0.53 | 0.21 |
| 90 | 0.761 | −0.229 | −0.224 | −0.250 | 0.201 | 0.306 | 0.34 | 0.56 | 0.22 |
| 75 | 0.803 | −0.234 | −0.225 | −0.250 | 0.197 | 0.315 | 0.35 | 0.59 | 0.23 |
| 62 | 0.833 | −0.236 | −0.224 | −0.250 | 0.192 | 0.323 | 0.36 | 0.62 | 0.23 |
| 50 | 0.862 | −0.238 | −0.224 | −0.250 | 0.181 | 0.331 | 0.37 | 0.64 | 0.24 |
| 40 | 0.881 | −0.239 | −0.223 | −0.250 | 0.174 | 0.333 | 0.38 | 0.65 | 0.24 |

The three sizes side by side, as 5×6×4 / 6×10×6 / 10×12×6 cells, with about 1776 / 355 / 128 kept sweeps at each temperature. A larger box whose energy stays above a smaller one's may have fallen out of equilibrium, and its entropy is then too high
| T (K) | Energy (meV/atom) | Heat capacity (k per shared site) | Strongest wave of Cl/I |
| --- | --- | --- | --- |
| 40000 | 3.38 / 3.38 / 3.38 | 0.00 / 0.00 / 0.00 | 0.06 / 0.02 / 0.01 |
| 16000 | 3.38 / 3.37 / 3.37 | 0.00 / 0.00 / 0.00 | 0.06 / 0.02 / 0.01 |
| 9000 | 3.36 / 3.36 / 3.36 | 0.00 / 0.00 / 0.00 | 0.06 / 0.02 / 0.01 |
| 6000 | 3.35 / 3.35 / 3.35 | 0.00 / 0.00 / 0.00 | 0.06 / 0.02 / 0.01 |
| 4000 | 3.33 / 3.33 / 3.32 | 0.00 / 0.00 / 0.00 | 0.06 / 0.02 / 0.01 |
| 3000 | 3.31 / 3.30 / 3.30 | 0.00 / 0.00 / 0.00 | 0.06 / 0.02 / 0.01 |
| 2400 | 3.29 / 3.29 / 3.29 | 0.00 / 0.00 / 0.00 | 0.06 / 0.02 / 0.01 |
| 2000 | 3.26 / 3.26 / 3.26 | 0.00 / 0.00 / 0.00 | 0.06 / 0.02 / 0.01 |
| 1700 | 3.25 / 3.24 / 3.24 | 0.00 / 0.00 / 0.00 | 0.06 / 0.02 / 0.01 |
| 1450 | 3.22 / 3.22 / 3.22 | 0.00 / 0.00 / 0.00 | 0.06 / 0.02 / 0.01 |
| 1200 | 3.18 / 3.18 / 3.17 | 0.00 / 0.00 / 0.00 | 0.06 / 0.02 / 0.01 |
| 1050 | 3.15 / 3.15 / 3.15 | 0.01 / 0.01 / 0.01 | 0.06 / 0.02 / 0.01 |
| 900 | 3.11 / 3.11 / 3.11 | 0.01 / 0.01 / 0.01 | 0.06 / 0.02 / 0.01 |
| 780 | 3.07 / 3.07 / 3.06 | 0.01 / 0.01 / 0.01 | 0.06 / 0.02 / 0.01 |
| 680 | 3.02 / 3.01 / 3.01 | 0.01 / 0.01 / 0.01 | 0.06 / 0.02 / 0.01 |
| 600 | 2.97 / 2.96 / 2.96 | 0.02 / 0.02 / 0.02 | 0.06 / 0.02 / 0.01 |
| 520 | 2.90 / 2.89 / 2.89 | 0.02 / 0.02 / 0.02 | 0.06 / 0.02 / 0.01 |
| 450 | 2.82 / 2.81 / 2.81 | 0.03 / 0.03 / 0.03 | 0.06 / 0.02 / 0.01 |
| 390 | 2.73 / 2.71 / 2.71 | 0.04 / 0.04 / 0.04 | 0.06 / 0.03 / 0.01 |
| 340 | 2.62 / 2.60 / 2.60 | 0.05 / 0.06 / 0.05 | 0.07 / 0.03 / 0.02 |
| 300 | 2.52 / 2.48 / 2.49 | 0.07 / 0.08 / 0.08 | 0.07 / 0.03 / 0.02 |
| 260 | 2.37 / 2.31 / 2.33 | 0.09 / 0.12 / 0.12 | 0.08 / 0.04 / 0.02 |
| 225 | 2.20 / 2.06 / 2.10 | 0.13 / 0.23 / 0.19 | 0.09 / 0.05 / 0.03 |
| 195 | 1.99 / 1.65 / 1.71 | 0.19 / 0.40 / 0.38 | 0.11 / 0.11 / 0.09 |
| 170 | 1.76 / 1.19 / 1.23 | 0.25 / 0.43 / 0.43 | 0.13 / 0.17 / 0.17 |
| 163 | 1.69 / 1.05 / 1.09 | 0.26 / 0.45 / 0.46 | 0.15 / 0.19 / 0.19 |
| 157 | 1.61 / 0.92 / 0.97 | 0.28 / 0.44 / 0.45 | 0.16 / 0.20 / 0.20 |
| 150 | 1.53 / 0.79 / 0.84 | 0.29 / 0.43 / 0.44 | 0.17 / 0.22 / 0.22 |
| 145 | 1.46 / 0.71 / 0.74 | 0.30 / 0.40 / 0.43 | 0.18 / 0.23 / 0.23 |
| 138 | 1.38 / 0.58 / 0.61 | 0.31 / 0.38 / 0.40 | 0.19 / 0.24 / 0.24 |
| 131 | 1.28 / 0.47 / 0.50 | 0.32 / 0.37 / 0.37 | 0.21 / 0.25 / 0.26 |
| 125 | 1.20 / 0.38 / 0.40 | 0.31 / 0.32 / 0.34 | 0.22 / 0.26 / 0.27 |
| 119 | 1.12 / 0.30 / 0.32 | 0.32 / 0.31 / 0.31 | 0.23 / 0.27 / 0.28 |
| 113 | 1.03 / 0.23 / 0.24 | 0.32 / 0.27 / 0.28 | 0.24 / 0.28 / 0.29 |
| 105 | 0.93 / 0.14 / 0.16 | 0.30 / 0.24 / 0.24 | 0.25 / 0.29 / 0.30 |
| 100 | 0.86 / 0.10 / 0.10 | 0.27 / 0.20 / 0.21 | 0.26 / 0.29 / 0.30 |
| 90 | 0.76 / 0.01 / 0.02 | 0.23 / 0.15 / 0.17 | 0.27 / 0.30 / 0.31 |
| 75 | 0.63 / −0.07 / −0.07 | 0.17 / 0.11 / 0.09 | 0.28 / 0.30 / 0.32 |
| 62 | 0.55 / −0.12 / −0.12 | 0.12 / 0.07 / 0.07 | 0.29 / 0.32 / 0.32 |
| 50 | 0.49 / −0.15 / −0.15 | 0.09 / 0.05 / 0.05 | 0.30 / 0.32 / 0.33 |
| 40 | 0.46 / −0.17 / −0.17 | 0.06 / 0.03 / 0.04 | 0.30 / 0.32 / 0.33 |

Further known sources of error: the mesh of k-points or wave vectors.
